# Excerpts of the magnetic runs: K4CrIr2O8 (part 2 of 4)

These runs are our DFT code's, and start from VASP's structure. Unless another functional is named they are based on r²SCAN, with a Hubbard U where the polymorph has one.

The nominal charges in K4CrIr2O8 are K +1, Cr +4, Ir +4 and O -2.

That rival above the lowest order, polymorph S18. It is the closest among the orders that fit one supercell with the lowest, kept their moments before the hybrid and differ from it in the fitted pairs' alignments. The hybrid's difference is rounded to a hundredth of a meV
functional  meV a primitive cell
r²SCAN+U    1.678
HSE06       1.900
other orders that lie below that rival in r²SCAN+U and weren't run in HSE06: 2, the nearest within 0.793 meV of the lowest

Classical Monte Carlo on the fitted couplings, without anisotropy, polymorph S18. Those that aren't determined keep the damped fit's own values. The order parameter m is the root of the spins' share in their strongest wavevector, and the other columns are the largest cell's. χ is from the net moment's mean square with nothing subtracted, so in a cell with a net moment it grows with the cell
T (K)  m, 384 spins  m, 960 spins  m, 3584 spins  C (k_B a spin)  χ (μB/T a spin)  net moment / saturation  wavevector
2      0.696         0.697         0.377          1.43            6.22e-05         0.001                    0.357 0 0.25
6.96   0.502         0.279         0.181          0.95            6.14e-05         0.001                    0.286 0 0.25

Peaks in that Monte Carlo, polymorph S18
spins  peak of m's variance (K)  maximum of smoothed C (K)  its height (k_B a spin)
384    8.36                      2 (the coldest run)        1.55
960    3.67                      5                          1.59
3584   3.64                      2 (the coldest run)        1.43
peak of m's variance for 8 sets of couplings drawn from the fit's errors, each cooled through half as many temperatures, 384 spins (K): 9.07, 7.19, 10.68, 10.62, 7.03, 9.6, 7.86, 15.16
their standard deviation (K): 2.64
m at the lowest temperature (2 K), from the smallest cell to the largest: 0.696, 0.697, 0.377
the largest cell's strongest wavevector at the 1 temperatures below the peak: 0.357 0 0.25 at 1
its highest m there: 0.377, too low to establish an order with one wavevector

The lowest order after its own relaxation in r²SCAN+U+D4, polymorph S18. A supercell has its own k-mesh, so this energy doesn't compare with the primitive cell's
state         atoms  volume (Å³ an atom)  space group  E (eV)         gap (eV)  moments (μB)
lowest order  120    18.545               Pm           -303923.14125  1.487     O |m| 0.00 to 0.18 Cr +0.00,+0.00,+0.00,+0.00,-0.00,-0.00,-0.00,-0.00 Ir |m| 0.59 to 0.60



Our DFT code, the lowest of the runs with spin–orbit coupling, polymorph S18. Fully relativistic potentials give this energy a zero of its own.
  R²SCAN+U gives a shell that isn't half full too little orbital moment, in an f shell by several times, so its orbital and total
  moments here are unreliable
Magnetization: |M| = 0.0000 μB,  M = (+0.0000, -0.0000, -0.0000) μB
E sigma→0 (E₀):  -303493.929886 eV
--- Hubbard shell moments (per corrected site; Tr N in electrons; μ in μ_B) ---
  shell 0 (Cr): Tr N=4.3634  μ_S=(-0.0000, -0.0001, -0.0000)  μ_L=(+0.0000, -0.0001, +0.0000)  μ=(-0.0000, -0.0002, -0.0000)
  shell 1 (Cr): Tr N=4.3560  μ_S=(-0.0000, -0.0000, +0.0000)  μ_L=(+0.0000, -0.0001, -0.0000)  μ=(+0.0000, -0.0001, +0.0000)
  shell 2 (Cr): Tr N=4.3560  μ_S=(+0.0000, +0.0000, -0.0000)  μ_L=(-0.0000, +0.0001, +0.0000)  μ=(-0.0000, +0.0001, -0.0000)
  shell 3 (Cr): Tr N=4.3659  μ_S=(-0.0000, +0.0001, -0.0000)  μ_L=(-0.0000, -0.0000, -0.0000)  μ=(-0.0000, +0.0001, -0.0000)
  shell 4 (Ir): Tr N=7.2742  μ_S=(-0.5492, -0.1930, -0.6610)  μ_L=(-0.2545, -0.0305, -0.2369)  μ=(-0.8036, -0.2234, -0.8979)
  (the other shells' lines are left out)



Our DFT code, high-frequency dielectric tensor by linear response in HSE06, polymorph S18, and the hybrid's share of exact exchange
  9.203   -0.000   -0.610
 -0.000    2.506   -0.000
 -0.610   -0.000    2.805
3 / trace = 3 / 14.514 = 0.207
Our DFT code warned that the k-mesh looks too coarse for this response.

On the structure relaxed in r2SCAN+EpsX+D4, polymorph S18 (120 atoms, Pm, 18.248 Å³ an atom). The gaps are between the points of a coarse k-mesh, and so are upper limits
method and order                E (eV)         gap (eV)  net moment (μB)  moments (μB)
r2SCAN+EpsX+D4, lowest order    -303917.21483  2.558     0.0              O |m| 0.00 to 0.21 Cr -0.00,-0.00,+0.00,+0.00,+0.00,+0.00,-0.00,-0.00 Ir |m| 0.48 to 0.49
r2SCAN+EpsX+D4, parallel spins  -303915.79736  1.646     16.0             O |m| 0.00 to 0.21 Cr -0.00,-0.00,-0.00,-0.00,-0.00,-0.00,-0.00,-0.00 Ir |m| 0.42 to 0.43
HSE06+D4, lowest order          -303560.2706   1.838     0.0              O |m| 0.00 to 0.20 Cr -0.00,-0.00,+0.00,-0.00,-0.00,+0.00,-0.00,-0.00 Ir |m| 0.45 to 0.45

The lowest order's own cell after that relaxation, and its moments over 0.3 μB, polymorph S18
a =  -0.0001   9.7277   0.0001  (Å; length 9.728)
b = -10.7910  -0.0001  -0.1288  (Å; length 10.792)
c =  -5.2300  -0.0002  20.7977  (Å; length 21.445)
element  fractional position   moment (μB)
Ir       0.5024 0.7721 0.7497  -0.48
Ir       0.4987 0.9952 0.7521  +0.49
Ir       0.9991 0.7721 0.7497  +0.48
Ir       0.0028 0.9953 0.7521  -0.49
Ir       0.5042 0.9967 0.2489  -0.49
Ir       0.5002 0.2199 0.2513  +0.48
Ir       0.9972 0.9967 0.2489  +0.49
Ir       0.0012 0.2200 0.2513  -0.48
Ir       0.5024 0.2721 0.7497  +0.48
Ir       0.4987 0.4953 0.7521  -0.49
Ir       0.9991 0.2721 0.7497  -0.48
Ir       0.0028 0.4953 0.7521  +0.49
Ir       0.5042 0.4967 0.2489  +0.49
Ir       0.5002 0.7199 0.2513  -0.48
Ir       0.9972 0.4967 0.2489  -0.49
Ir       0.0012 0.7200 0.2513  +0.48

Starting structure, polymorph S2, as r²SCAN+rVV10 relaxed it
atoms  volume (Å³ an atom)
60     17.733

Our DFT code, linear response in r²SCAN+U, polymorph S2, in a first state, with U in = Cr 4.0 eV, Ir 4.0 eV, cell repeated 1×1×1
Crystal: 60 atoms, lattice volume = 1063.966 Å³
Cr (atom 48 and its equivalents): n₀ = 4.3657, χ₀ = -0.5756 eV⁻¹, χ = -0.1395 eV⁻¹, U = 5.429 eV
Cr (atom 49 and its equivalents): n₀ = 4.3653, χ₀ = -0.5756 eV⁻¹, χ = -0.1395 eV⁻¹, U = 5.429 eV
Cr (atom 50 and its equivalents): n₀ = 4.3671, χ₀ = -0.5753 eV⁻¹, χ = -0.1395 eV⁻¹, U = 5.431 eV
Cr (atom 51 and its equivalents): n₀ = 4.3679, χ₀ = -0.5750 eV⁻¹, χ = -0.1397 eV⁻¹, U = 5.421 eV
Ir (atom 52 and its equivalents): n₀ = 7.2707, χ₀ = -0.3786 eV⁻¹, χ = -0.1590 eV⁻¹, U = 3.549 eV
Ir (atom 53 and its equivalents): n₀ = 7.3154, χ₀ = -0.3833 eV⁻¹, χ = -0.1610 eV⁻¹, U = 3.513 eV
Ir (atom 54 and its equivalents): n₀ = 7.3152, χ₀ = -0.3833 eV⁻¹, χ = -0.1610 eV⁻¹, U = 3.513 eV
Ir (atom 55 and its equivalents): n₀ = 7.2707, χ₀ = -0.3795 eV⁻¹, χ = -0.1591 eV⁻¹, U = 3.550 eV
(the other sites' lines are left out, though they count in each element's mean)

Our DFT code, linear response in r²SCAN+U, polymorph S2, in the lowest state of the search below, with U in = Cr 5.43 eV, Ir 3.57 eV, cell repeated 1×1×1
Crystal: 60 atoms, lattice volume = 1063.966 Å³
Cr (atom 48 and its equivalents): n₀ = 4.3511, χ₀ = -0.5756 eV⁻¹, χ = -0.1396 eV⁻¹, U = 5.427 eV
Cr (atom 49 and its equivalents): n₀ = 4.3507, χ₀ = -0.5756 eV⁻¹, χ = -0.1397 eV⁻¹, U = 5.423 eV
Cr (atom 50 and its equivalents): n₀ = 4.3524, χ₀ = -0.5753 eV⁻¹, χ = -0.1397 eV⁻¹, U = 5.420 eV
Cr (atom 51 and its equivalents): n₀ = 4.3534, χ₀ = -0.5749 eV⁻¹, χ = -0.1397 eV⁻¹, U = 5.417 eV
Ir (atom 52 and its equivalents): n₀ = 7.2762, χ₀ = -0.4019 eV⁻¹, χ = -0.1633 eV⁻¹, U = 3.534 eV
Ir (atom 53 and its equivalents): n₀ = 7.3235, χ₀ = -0.4061 eV⁻¹, χ = -0.1654 eV⁻¹, U = 3.496 eV
Ir (atom 54 and its equivalents): n₀ = 7.3233, χ₀ = -0.4062 eV⁻¹, χ = -0.1654 eV⁻¹, U = 3.495 eV
Ir (atom 55 and its equivalents): n₀ = 7.2761, χ₀ = -0.4026 eV⁻¹, χ = -0.1634 eV⁻¹, U = 3.535 eV
(the other sites' lines are left out, though they count in each element's mean)

U by element, polymorph S2. The U used comes from the state before the last search, as the mean over that element's sites, and the last column is how far it moves when recalculated in that search's lowest state
element  U used (eV)  from             change (eV)
Cr       5.43         linear response  -0.01
Ir       3.57         linear response  -0.01

Occupation-matrix control in r²SCAN+U, polymorph S2, Cr with 2 electrons: 12 of 12 starts converged, and the lowest 12 end within 1 meV an ion of each other
above lowest (eV an ion)  gap (eV)  moments (μB)
0.0000                    1.03      O |m| 0.00 to 0.20 Cr |m| 0.00 to 0.00 Ir |m| 0.48 to 0.49

Occupation-matrix control in r²SCAN+U, polymorph S2, Ir with 5 electrons: 5 of 5 starts converged (the shell has 1 high-spin filling), and the lowest 5 are listed
start                        above lowest (eV an ion)  gap (eV)  moments (μB)
↑ xz yz xy, ↓ yz xy          0.0000                    1.17      O |m| 0.00 to 0.17 Cr |m| 0.00 to 0.00 Ir |m| 0.42 to 0.53
↑ xz yz xy, ↓ xz yz          0.0487                    0.25      O |m| 0.00 to 0.22 Cr |m| 0.00 to 0.00 Ir |m| 0.36 to 0.58
↑ z2 xz yz xy, ↓ yz          0.0503                    0.36      O |m| 0.00 to 0.21 Cr |m| 0.00 to 0.00 Ir |m| 0.43 to 0.48
↑ z2 xz yz x2-y2 xy, ↓ none  0.0649                    0.25      O |m| 0.00 to 0.23 Cr |m| 0.00 to 0.00 Ir |m| 0.12 to 0.73
↑ z2 xz yz xy, ↓ xz          0.0819                    0.42      O |m| 0.00 to 0.20 Cr |m| 0.00 to 0.00 Ir |m| 0.44 to 0.57

U-ramping in r²SCAN+U, polymorph S2
share of U  E (eV)         gap (eV)
0           -152005.7204   0.077
0.1         -152000.73932  0.0
0.2         -151995.75208  0.0
0.4         -151985.78796  0.0
0.6         -151975.97291  0.0
0.8         -151966.24512  0.0
1           -151956.65748  0.0

The routes to the ground state at that U, polymorph S2. Each is named for its start, which the run is free to leave. The fillings tried have the nominal charge's count of electrons, or one within an electron of it. Where none of them beat the state that the search began with, an element's lowest filling is that state's
route                          E (eV)         gap (eV)  moments (μB)
lowest of all                  -151956.99316  1.165     O |m| 0.00 to 0.17 Cr -0.00,-0.00,+0.00,-0.00 Ir +0.53,+0.48,+0.48,+0.53,+0.48,+0.42,+0.42,+0.48
each element's lowest filling  -151956.99314  1.167     O |m| 0.00 to 0.17 Cr +0.00,-0.00,+0.00,-0.00 Ir +0.53,+0.48,+0.48,+0.53,+0.48,+0.42,+0.42,+0.48
Our code's search              -151956.99313  1.165     O |m| 0.00 to 0.17 Cr -0.00,+0.00,+0.00,-0.00 Ir -0.53,+0.48,+0.48,-0.53,+0.48,-0.42,-0.42,+0.48
U-ramping                      -151956.65748  0.0       O |m| 0.00 to 0.21 Cr -0.00,+0.00,-0.00,-0.00 Ir +0.48,+0.48,+0.48,+0.48,+0.48,+0.35,-0.49,+0.48

Unlike fillings after relaxation of the cell and atoms in r²SCAN+U+D4, polymorph S2. The spin orders are calculated on filling 2
state      atoms  volume (Å³ an atom)  space group  E (eV)         gap (eV)  moments (μB)
filling 1  60     18.012               P1           -151961.04932  1.346     O |m| 0.00 to 0.20 Cr +0.00,+0.00,+0.00,+0.00 Ir +0.47,+0.43,+0.45,+0.47,+0.50,+0.47,+0.48,+0.51
filling 2  60     18.012               P1           -151961.04934  1.346     O |m| 0.00 to 0.20 Cr +0.00,+0.00,+0.00,+0.00 Ir +0.47,+0.43,+0.45,+0.47,+0.50,+0.47,+0.48,+0.51

The primitive cell to which the supercells and wavevectors below refer, and its spins, polymorph S2
a =   7.1717   0.0225   0.0091  (Å; length 7.172)
b =   0.9601   7.1541   0.0278  (Å; length 7.218)
c =   1.1683   1.1011  21.0783  (Å; length 21.139)
element  fractional position   moment (μB)
Ir       0.4007 0.9233 0.5003  +0.47
Ir       0.0255 0.5380 0.9972  +0.43
Ir       0.5278 0.0345 0.0016  +0.45
Ir       0.9199 0.4064 0.4949  +0.47
Ir       0.2299 0.7817 0.9961  +0.50
Ir       0.1240 0.6478 0.4970  +0.47
Ir       0.6425 0.1274 0.5024  +0.48
Ir       0.7706 0.2393 0.0030  +0.51

Collinear spin orders in r²SCAN+U, polymorph S2: the lowest 14 of 34, each against parallel spins in its own supercell (rows of the matrix on the primitive cell)
supercell    spins             above parallel (meV a primitive cell)  gap (eV)
110/020/001  dduudduuuudduudd  -1.669                                 1.40
110/020/001  duuuuduuuuuduudu  -0.920                                 1.35
110/020/001  uuduuuududuuduuu  -0.751                                 1.35
100/010/001  udduduud          -0.001                                 1.35
100/010/001  ududdduu          7.412                                  1.51
100/010/001  uuddudud          7.412                                  1.51
110/020/001  uuuuudduddddduud  7.937                                  1.50
110/020/001  duuduuuuuddudddd  7.938                                  1.50
100/011/002  dduddduuuudduudd  21.286                                 1.42
101/010/002  udddduudduuuuudu  25.430                                 1.48
100/010/001  udduduuu          34.147                                 1.35
100/010/001  ududddud          39.626                                 1.48
101/010/002  ddududduuuduuuud  62.976                                 1.39
101/010/002  dudduuududdudddu  67.327                                 1.49

The order that is called the lowest from here on, polymorph S2
dduudduuuudduudd in 110/020/001

Heisenberg fit, E = −Σ J s·s′ over pairs of unit spins within 11.0 Å, polymorph S2: 34 orders, rms energy 95.025 meV, rms miss of an order that is left out 3.871 meV
pair   distance (Å)  pairs a cell  J (meV)         error (meV)
Ir–Ir  2.43–2.44     4             20.294          0.245
Ir–Ir  3.00–3.01     4             1.486           0.263
Ir–Ir  4.34–4.34     1             -0.456          0.706
Ir–Ir  4.55–4.70     3             -0.017          0.291
Ir–Ir  4.76–4.91     3             -0.235          0.294
Ir–Ir  5.11–5.31     5             -0.008          0.224
Ir–Ir  5.32–5.52     16            -0.136          0.118
Ir–Ir  5.74–5.77     4             0.191           0.222
Ir–Ir  7.17–7.22     16            -0.027          0.055
Ir–Ir  7.84–7.86     4             not determined
Ir–Ir  8.42–8.43     4             not determined
Ir–Ir  9.04–9.23     6             not determined
Ir–Ir  9.28–9.46     10            not determined
Ir–Ir  9.53–9.70     11            not determined
Ir–Ir  9.73–9.92     7             not determined
Ir–Ir  9.94–10.11    5             not determined
Ir–Ir  10.14–10.14   1             not determined
Ir–Ir  10.48–10.67   10            not determined
Ir–Ir  10.71–10.91   24            not determined
Ir–Ir  10.91–11.00   5             not determined

Our DFT code, HSE06, polymorph S2, the lowest order, run in supercell 110/020/001
Crystal: 120 atoms, lattice volume = 2161.453 Å³
Magnetization: 0.0000 μB (528.0000 up, 528.0000 down)
Absolute magnetization: 17.4855 μB (∫|ρ↑−ρ↓|, with the PAW one-centre terms)
E sigma→0 (E₀):  -303544.085177 eV

Our DFT code, HSE06, polymorph S2, a rival (duuuuduuuuuduudu in 110/020/001), run in supercell 110/020/001
Crystal: 120 atoms, lattice volume = 2161.453 Å³
Magnetization: 8.0000 μB (532.0000 up, 524.0000 down)
Absolute magnetization: 17.4910 μB (∫|ρ↑−ρ↓|, with the PAW one-centre terms)
E sigma→0 (E₀):  -303544.082583 eV

That rival above the lowest order, polymorph S2. It is the closest among the orders that fit one supercell with the lowest, kept their moments before the hybrid and differ from it in the fitted pairs' alignments. The hybrid's difference is rounded to a hundredth of a meV
functional  meV a primitive cell
r²SCAN+U    0.750
HSE06       1.300

Classical Monte Carlo on the fitted couplings, without anisotropy, polymorph S2. Those that aren't determined keep the damped fit's own values. The order parameter m is the root of the spins' share in their strongest wavevector, and the other columns are the largest cell's. χ is from the net moment's mean square with nothing subtracted, so in a cell with a net moment it grows with the cell
T (K)  m, 576 spins  m, 1024 spins  m, 4608 spins  C (k_B a spin)  χ (μB/T a spin)  net moment / saturation  wavevector
2.07   0.895         0.879          0.877          0.95            0.00872          0.008                    0.5 0.5 0
2.75   0.849         0.849          0.828          0.98            0.00761          0.009                    0.5 0.5 0
3.65   0.787         0.787          0.767          0.87            0.00785          0.010                    0.5 0.5 0
4.84   0.705         0.683          0.661          1.14            0.00929          0.013                    0.5 0.5 0
5.98   0.555         0.559          0.397          1.19            0.00924          0.014                    0.5 0.5 0
7.94   0.326         0.262          0.154          0.99            0.01             0.017                    0.5 0.5 0.25
10     0.267         0.218          0.120          0.87            0.00809          0.017                    0.417 0.5 0.25
13     0.238         0.190          0.101          0.69            0.00772          0.019                    0.417 0.5 0.75

Peaks in that Monte Carlo, polymorph S2
spins  peak of m's variance (K)  maximum of smoothed C (K)  its height (k_B a spin)
576    6.37                      6.42                       1.32
1024   6.78                      6.42                       1.30
4608   6.87                      5.58                       1.29
peak of m's variance for 8 sets of couplings drawn from the fit's errors, each cooled through half as many temperatures, 576 spins (K): 4.77, 5.01, 8.57, 7.83, 5.76, 2.63, 3.9, 5.97
their standard deviation (K): 1.95
m at the lowest temperature (1.8 K), from the smallest cell to the largest: 0.905, 0.898, 0.891
the largest cell's strongest wavevector at the 21 temperatures below the peak: 0.5 0.5 0 at 20; 0.5 0.5 0.25 at 1
its highest m there: 0.891

The lowest order after its own relaxation in r²SCAN+U+D4, polymorph S2. A supercell has its own k-mesh, so this energy doesn't compare with the primitive cell's
state         atoms  volume (Å³ an atom)  space group  E (eV)         gap (eV)  moments (μB)
lowest order  120    18.012               P1           -303922.10294  1.396     O |m| 0.00 to 0.20 Cr +0.00,-0.00,+0.00,+0.00,-0.00,+0.00,-0.00,-0.00 Ir |m| 0.43 to 0.51



Our DFT code, the lowest of the runs with spin–orbit coupling, polymorph S2. Fully relativistic potentials give this energy a zero of its own.
  R²SCAN+U gives a shell that isn't half full too little orbital moment, in an f shell by several times, so its orbital and total
  moments here are unreliable
Magnetization: |M| = 0.0000 μB,  M = (-0.0000, -0.0000, -0.0000) μB
E sigma→0 (E₀):  -303492.614434 eV
--- Hubbard shell moments (per corrected site; Tr N in electrons; μ in μ_B) ---
  shell 0 (Cr): Tr N=4.3508  μ_S=(-0.0000, -0.0001, -0.0001)  μ_L=(+0.0000, -0.0000, -0.0000)  μ=(+0.0000, -0.0002, -0.0001)
  shell 1 (Cr): Tr N=4.3503  μ_S=(-0.0002, -0.0001, -0.0001)  μ_L=(+0.0000, +0.0000, -0.0000)  μ=(-0.0002, -0.0000, -0.0002)
  shell 2 (Cr): Tr N=4.3520  μ_S=(+0.0002, +0.0001, +0.0000)  μ_L=(+0.0000, -0.0000, -0.0000)  μ=(+0.0002, +0.0001, +0.0000)
  shell 3 (Cr): Tr N=4.3531  μ_S=(+0.0001, +0.0001, +0.0002)  μ_L=(-0.0000, +0.0000, -0.0001)  μ=(+0.0001, +0.0002, +0.0001)
  shell 4 (Ir): Tr N=7.2791  μ_S=(-0.4553, -0.4017, -0.4103)  μ_L=(-0.1762, -0.1338, -0.2235)  μ=(-0.6315, -0.5355, -0.6337)
  (the other shells' lines are left out)



Our DFT code, high-frequency dielectric tensor by linear response in HSE06, polymorph S2, and the hybrid's share of exact exchange
  4.886    2.062   -0.002
  2.062    4.369    0.001
 -0.002    0.001    2.725
3 / trace = 3 / 11.980 = 0.25
Our DFT code warned that the k-mesh looks too coarse for this response.


The lowest order's own cell after that relaxation, and its moments over 0.3 μB, polymorph S2
a =   6.1880  -7.1437  -0.0288  (Å; length 9.451)
b =  -8.0059  -7.1060  -0.0335  (Å; length 10.705)
c =  -1.1301  -1.1034 -21.0094  (Å; length 21.069)
element  fractional position   moment (μB)
Ir       0.2393 0.8377 0.4995  -0.47
Ir       0.2438 0.2185 0.0030  -0.43
Ir       0.7463 0.2188 0.9983  +0.45
Ir       0.7568 0.8364 0.5050  +0.47
Ir       0.2261 0.9947 0.0040  -0.48
Ir       0.2390 0.1141 0.5031  -0.47
Ir       0.7570 0.1151 0.4977  +0.47
Ir       0.7633 0.9955 0.9970  +0.50
Ir       0.7393 0.3377 0.4995  +0.47
Ir       0.7438 0.7185 0.0030  +0.43
Ir       0.2464 0.7188 0.9983  -0.45
Ir       0.2568 0.3364 0.5050  -0.47
Ir       0.7260 0.4947 0.0040  +0.48
Ir       0.7390 0.6141 0.5031  +0.47
Ir       0.2570 0.6151 0.4977  -0.47
Ir       0.2633 0.4955 0.9970  -0.50

Starting structure, polymorph S26, from a relaxation in r²SCAN+rVV10 that didn't meet its tolerances
atoms  volume (Å³ an atom)
60     18.240

Our DFT code, linear response in r²SCAN+U, polymorph S26, in a first state, with U in = Cr 4.0 eV, Ir 4.0 eV, cell repeated 1×1×1
Crystal: 60 atoms, lattice volume = 1094.390 Å³
Cr (atom 48 and its equivalents): n₀ = 4.3758, χ₀ = -0.5729 eV⁻¹, χ = -0.1401 eV⁻¹, U = 5.394 eV
Cr (atom 49 and its equivalents): n₀ = 4.3781, χ₀ = -0.5726 eV⁻¹, χ = -0.1401 eV⁻¹, U = 5.394 eV
Ir (atom 52 and its equivalents): n₀ = 7.2723, χ₀ = -0.3848 eV⁻¹, χ = -0.1612 eV⁻¹, U = 3.479 eV
Ir (atom 53 and its equivalents): n₀ = 7.2711, χ₀ = -0.3832 eV⁻¹, χ = -0.1608 eV⁻¹, U = 3.483 eV
Ir (atom 54 and its equivalents): n₀ = 7.3396, χ₀ = -0.4152 eV⁻¹, χ = -0.1650 eV⁻¹, U = 3.541 eV
Ir (atom 55 and its equivalents): n₀ = 7.3402, χ₀ = -0.4149 eV⁻¹, χ = -0.1649 eV⁻¹, U = 3.542 eV

Our DFT code, linear response in r²SCAN+U, polymorph S26, in the lowest state of the search below, with U in = Cr 5.39 eV, Ir 3.51 eV, cell repeated 1×1×1
Crystal: 60 atoms, lattice volume = 1094.390 Å³
Cr (atom 48 and its equivalents): n₀ = 4.3616, χ₀ = -0.5728 eV⁻¹, χ = -0.1401 eV⁻¹, U = 5.391 eV
Cr (atom 49 and its equivalents): n₀ = 4.3640, χ₀ = -0.5725 eV⁻¹, χ = -0.1402 eV⁻¹, U = 5.388 eV
Ir (atom 52 and its equivalents): n₀ = 7.2786, χ₀ = -0.4146 eV⁻¹, χ = -0.1667 eV⁻¹, U = 3.447 eV
Ir (atom 53 and its equivalents): n₀ = 7.3449, χ₀ = -0.4389 eV⁻¹, χ = -0.1685 eV⁻¹, U = 3.532 eV
Ir (atom 54 and its equivalents): n₀ = 7.3457, χ₀ = -0.4397 eV⁻¹, χ = -0.1686 eV⁻¹, U = 3.530 eV
Ir (atom 55 and its equivalents): n₀ = 7.2781, χ₀ = -0.4127 eV⁻¹, χ = -0.1664 eV⁻¹, U = 3.449 eV

U by element, polymorph S26. The U used comes from the state before the last search, as the mean over that element's sites, and the last column is how far it moves when recalculated in that search's lowest state
element  U used (eV)  from             change (eV)
Cr       5.39         linear response  0.0
Ir       3.51         linear response  -0.02

Occupation-matrix control in r²SCAN+U, polymorph S26, Cr with 2 electrons: 12 of 12 starts converged, and the lowest 12 end within 1 meV an ion of each other
above lowest (eV an ion)  gap (eV)  moments (μB)
0.0000                    1.24      O |m| 0.00 to 0.17 Cr |m| 0.00 to 0.00 Ir |m| 0.41 to 0.53

Occupation-matrix control in r²SCAN+U, polymorph S26, Ir with 5 electrons: 5 of 5 starts converged, and the lowest 5 end within 1 meV an ion of each other. Heights are counted from the state that the search began with, which lies below them all
above lowest (eV an ion)  gap (eV)  moments (μB)
0.0542                    0.50      O |m| 0.00 to 0.25 Cr |m| 0.00 to 0.00 Ir |m| 0.38 to 0.39

U-ramping in r²SCAN+U, polymorph S26
share of U  E (eV)         gap (eV)
0           -152005.74385  0.0
0.1         -152000.75375  0.0
0.2         -151995.77553  0.0
0.4         -151985.8549   0.0
0.6         -151976.15918  0.312
0.8         -151966.45588  0.395
1           -151956.80556  0.501

The routes to the ground state at that U, polymorph S26. Each is named for its start, which the run is free to leave. The fillings tried have the nominal charge's count of electrons, or one within an electron of it. Where none of them beat the state that the search began with, an element's lowest filling is that state's
route                          E (eV)         gap (eV)  moments (μB)
lowest of all                  -151957.24103  1.28      O |m| 0.00 to 0.17 Cr +0.00,-0.00,+0.00,-0.00 Ir -0.53,+0.41,-0.41,+0.53,-0.53,+0.41,-0.41,+0.53
each element's lowest filling  -151957.2394   1.241     O |m| 0.00 to 0.17 Cr +0.00,+0.00,+0.00,+0.00 Ir +0.53,+0.41,+0.41,+0.53,+0.53,+0.41,+0.41,+0.53
Our code's search              -151957.24103  1.28      O |m| 0.00 to 0.17 Cr +0.00,-0.00,+0.00,-0.00 Ir -0.53,+0.41,-0.41,+0.53,-0.53,+0.41,-0.41,+0.53
U-ramping                      -151956.80556  0.501     O |m| 0.00 to 0.25 Cr -0.00,-0.00,-0.00,-0.00 Ir +0.39,+0.39,+0.38,+0.38,+0.39,+0.39,+0.38,+0.38

Unlike fillings after relaxation of the cell and atoms in r²SCAN+U+D4, polymorph S26. The spin orders are calculated on filling 2
state      atoms  volume (Å³ an atom)  space group  E (eV)         gap (eV)  moments (μB)
filling 1  60     18.588               Pc           -151960.91542  1.228     O |m| 0.00 to 0.17 Cr -0.00,-0.00,-0.00,-0.00 Ir +0.45,+0.40,+0.44,+0.53,+0.45,+0.40,+0.44,+0.54
filling 2  60     18.588               Pc           -151960.91542  1.227     O |m| 0.00 to 0.17 Cr -0.00,-0.00,-0.00,-0.00 Ir +0.45,+0.40,+0.44,+0.53,+0.45,+0.40,+0.44,+0.54

The primitive cell to which the supercells and wavevectors below refer, and its spins, polymorph S26
a =   0.0016  -5.4569   0.0007  (Å; length 5.457)
b = -10.4450   0.0031  -0.0064  (Å; length 10.445)
c =   0.0282   0.0026 -19.5676  (Å; length 19.568)
element  fractional position   moment (μB)
Ir       0.9816 0.5060 0.1250  +0.45
Ir       0.4729 0.5017 0.3756  +0.40
Ir       0.5300 0.5018 0.1274  +0.44
Ir       0.9733 0.5062 0.8778  +0.53
Ir       0.0174 0.5060 0.6250  +0.45
Ir       0.5262 0.5019 0.8756  +0.40
Ir       0.4690 0.5018 0.6275  +0.44
Ir       0.0262 0.5060 0.3777  +0.54

Collinear spin orders in r²SCAN+U, polymorph S26: the lowest 14 of 34, each against parallel spins in its own supercell (rows of the matrix on the primitive cell)
supercell    spins             above parallel (meV a primitive cell)  gap (eV)
100/010/001  uudduudd          -377.942                               1.44
100/011/002  uududduddduduudu  -377.775                               1.44
100/010/001  uududdud          -377.622                               1.44
100/020/001  uddudduuduuduudd  -377.516                               1.44
100/010/001  udddduuu          -377.418                               1.44
100/010/001  udduuddu          -377.088                               1.44
200/010/001  dduudduuuudduudd  -373.180                               1.41
110/020/001  udddduuuduuuuddd  -373.112                               1.40
101/010/002  duudduududduuddu  -372.788                               1.40
110/020/001  udduudduduudduud  -372.464                               1.40
100/020/001  duuuuddduuddduuu  -357.025                               1.39
100/020/001  udduudddduudduud  -356.731                               1.39
101/010/002  uuddduudduuuuddu  -337.761                               1.29
101/010/002  uudduudduddduudd  -321.170                               1.16

The order that is called the lowest from here on, polymorph S26
uudduudd in 100/010/001


Our DFT code, HSE06, polymorph S26, the lowest order, run in supercell 100/011/002
Crystal: 120 atoms, lattice volume = 2230.585 Å³
Magnetization: 0.0000 μB (528.0000 up, 528.0000 down)
Absolute magnetization: 16.8689 μB (∫|ρ↑−ρ↓|, with the PAW one-centre terms)
E sigma→0 (E₀):  -303544.123120 eV

Our DFT code, HSE06, polymorph S26, a rival (uududduddduduudu in 100/011/002), run in supercell 100/011/002
Crystal: 120 atoms, lattice volume = 2230.585 Å³
Magnetization: 0.0000 μB (528.0000 up, 528.0000 down)
Absolute magnetization: 16.8758 μB (∫|ρ↑−ρ↓|, with the PAW one-centre terms)
E sigma→0 (E₀):  -303544.122732 eV

That rival above the lowest order, polymorph S26. It is the closest among the orders that fit one supercell with the lowest, kept their moments before the hybrid and differ from it in the fitted pairs' alignments. The hybrid's difference is rounded to a hundredth of a meV
functional  meV a primitive cell
r²SCAN+U    0.167
HSE06       0.190

Classical Monte Carlo on the fitted couplings, without anisotropy, polymorph S26. Those that aren't determined keep the damped fit's own values. The order parameter m is the root of the spins' share in their strongest wavevector, and the other columns are the largest cell's. χ is from the net moment's mean square with nothing subtracted, so in a cell with a net moment it grows with the cell
T (K)  m, 512 spins  m, 960 spins  m, 3584 spins  C (k_B a spin)  χ (μB/T a spin)  net moment / saturation  wavevector
5      0.593         0.486         0.514          0.89            0.000104         0.002                    0.357 0.875 0
6.74   0.513         0.488         0.454          1.08            0.000106         0.002                    0.357 0 0
8.94   0.517         0.483         0.409          1.04            0.000106         0.002                    0.357 0 0
11.1   0.497         0.389         0.327          1.20            0.000104         0.002                    0.357 0.75 0
14.7   0.401         0.359         0.205          1.09            0.000115         0.003                    0.357 0.125 0
19.5   0.314         0.256         0.141          1.03            0.000116         0.003                    0.286 0.875 0
24.1   0.280         0.219         0.120          0.78            0.00012          0.004                    0.286 0.625 0

Peaks in that Monte Carlo, polymorph S26
spins  peak of m's variance (K)  maximum of smoothed C (K)  its height (k_B a spin)
512    6.26                      11.9                       1.27
960    8.78                      11.1                       1.24
3584   7.33                      12.7                       1.36
peak of m's variance for 8 sets of couplings drawn from the fit's errors, each cooled through half as many temperatures, 512 spins (K): 10.54, 22.42, 6.98, 42.02, 15.04, 24.0, 25.44, 22.24
their standard deviation (K): 10.79
m at the lowest temperature (2 K), from the smallest cell to the largest: 0.648, 0.501, 0.525
the largest cell's strongest wavevector at the 7 temperatures below the peak: 0.357 0.25 0 at 3; 0.357 0.875 0 at 2; 0.357 0 0 at 2
its highest m there: 0.525, too low to establish an order with one wavevector

The lowest order after its own relaxation in r²SCAN+U+D4, polymorph S26
state         atoms  volume (Å³ an atom)  space group  E (eV)         gap (eV)  moments (μB)
lowest order  60     18.606               Pc           -151961.51231  1.666     O |m| 0.00 to 0.17 Cr -0.00,+0.00,-0.00,+0.00 Ir +0.58,+0.57,-0.58,-0.57,+0.58,+0.57,-0.58,-0.57



Our DFT code, the lowest of the runs with spin–orbit coupling, polymorph S26. Fully relativistic potentials give this energy a zero of its own.
  R²SCAN+U gives a shell that isn't half full too little orbital moment, in an f shell by several times, so its orbital and total
  moments here are unreliable
Magnetization: |M| = 0.0032 μB,  M = (+0.0032, +0.0000, -0.0001) μB
E sigma→0 (E₀):  -151746.890698 eV
--- Hubbard shell moments (per corrected site; Tr N in electrons; μ in μ_B) ---
  shell 0 (Cr): Tr N=4.3609  μ_S=(+0.0000, +0.0001, -0.0000)  μ_L=(-0.0000, -0.0000, -0.0000)  μ=(+0.0000, +0.0001, -0.0000)
  shell 1 (Cr): Tr N=4.3626  μ_S=(-0.0000, +0.0000, +0.0002)  μ_L=(+0.0000, -0.0000, -0.0000)  μ=(+0.0000, +0.0000, +0.0002)
  shell 2 (Cr): Tr N=4.3609  μ_S=(+0.0000, -0.0001, -0.0000)  μ_L=(-0.0000, +0.0000, -0.0000)  μ=(+0.0000, -0.0001, -0.0000)
  shell 3 (Cr): Tr N=4.3626  μ_S=(-0.0000, -0.0000, +0.0002)  μ_L=(+0.0000, +0.0000, -0.0000)  μ=(+0.0000, -0.0000, +0.0002)
  shell 4 (Ir): Tr N=7.2719  μ_S=(+0.0004, -0.0001, +0.8515)  μ_L=(-0.0121, -0.0010, +0.1591)  μ=(-0.0118, -0.0011, +1.0106)
  (the other shells' lines are left out)



